# A search for the voltage window for S473: Mn2Si3S9O

Its self-consistent runs, the preliminary ones and those for corrections included. Energies and band edges depend on the cutoff and k-points, and different programs and functionals share no zero
| Program | Functional | Cutoff (eV) | Cell | Å³/atom | k-points | Energy (eV) | Pressure (GPa) | Largest force (eV/Å) |
| --- | --- | --- | --- | --- | --- | --- | --- | --- |
| VASP | r2scan+rvv10 (spin) | 500 | Mn1S2 | 19.612 | 17 | −34.07931 |  | 0.0379 |
| VASP | r2scan+rvv10 (spin) | 600 | Mn1S2 | 18.336 | 17 | −34.11608 | −0.089 | 0.0013 |
| VASP | r2scan+rvv10 (spin) | 600 | Mn1S2 | 18.295 | 24 | −34.11690 | 0.001 | 0.0049 |
| VASP | r2scan+rvv10 (spin) | 600 | Mn1S2 | 18.295 | 69 | −34.12772 | −0.048 | 0.0079 |
| VASP | r2scan+rvv10 (spin) | 500 | Mn2S4 | 18.295 | 34 | −68.14458 |  | 0.1053 |
| VASP | r2scan+rvv10 (spin) | 500 | Mn1S2 | 18.295 | 29 | −34.11399 |  | 0.0067 |
| VASP | r2scan+rvv10 (spin) | 500 | Mn1S2 | 18.295 | 28 | −34.11139 |  | 0.0089 |
| VASP | r2scan+rvv10 (spin) | 500 | Mn2S4 | 18.295 | 16 | −68.22312 |  | 0.0241 |
| VASP | r2scan+rvv10 (spin) | 500 | Mn2S4 | 18.295 | 36 | −68.14166 |  | 0.1006 |
| VASP | r2scan+rvv10 (spin) | 500 | Mn4S8 | 18.295 | 8 | −136.44594 |  | 0.0183 |
| VASP | r2scan+rvv10 (spin) | 600 | Mn1S2 | 18.295 | 56 | −34.12761 | −0.040 | 0.0071 |
| VASP | r2scan+rvv10 (spin) | 500 | Mn1S2 | 19.612 | 54 | −34.09372 |  | 0.0431 |
| VASP | r2scan+rvv10 (spin) | 500 | Mn2S4 | 19.612 | 92 | −68.11306 |  | 0.1629 |
| VASP | r2scan+rvv10 (spin) | 500 | Mn1S2 | 19.612 | 69 | −34.09368 |  | 0.0434 |
| VASP | r2scan+rvv10 (spin) | 500 | Si3O6 | 12.652 | 13 | −88.07432 |  | 0.0494 |
| VASP | r2scan+rvv10 | 600 | Si3O6 | 12.206 | 7 | −88.09408 | −0.076 | 0.0245 |
| VASP | r2scan+rvv10 | 600 | Si3O6 | 12.206 | 27 | −88.09413 | −0.072 | 0.0242 |
| VASP | r2scan+rvv10 (spin) | 500 | Si4S8 | 24.853 | 9 | −106.35600 |  | 0.0833 |
| VASP | r2scan+rvv10 | 600 | Si4S8 | 22.900 | 6 | −106.43516 | 0.018 | 0.0068 |
| VASP | r2scan+rvv10 | 600 | Si4S8 | 22.822 | 7 | −106.44437 | 0.020 | 0.0027 |
| VASP | r2scan+rvv10 | 600 | Si4S8 | 22.822 | 28 | −106.44898 | 0.082 | 0.0064 |
| VASP | r2scan+rvv10 (spin) | 500 | Si2S4 | 27.699 | 11 | −53.10317 |  | 0.0246 |
| VASP | r2scan+rvv10 | 600 | Si2S4 | 24.279 | 8 | −53.18074 | 0.004 | 0.0025 |
| VASP | r2scan+rvv10 | 600 | Si2S4 | 24.246 | 8 | −53.18081 | 0.006 | 0.0011 |
| VASP | r2scan+rvv10 | 600 | Si2S4 | 24.246 | 30 | −53.17896 | 0.072 | 0.0045 |
| VASP | r2scan+rvv10 (spin) | 500 | Li8Mn4Si4S16 | 20.221 | 5 | −295.14375 |  | 0.0516 |
| VASP | r2scan+rvv10 (spin) | 600 | Li8Mn4Si4S16 | 19.840 | 4 | −295.18190 | 0.003 | 0.0194 |
| VASP | r2scan+rvv10 (spin) | 500 | Li8Mn4Si4S16 | 19.840 | 5 | −295.19800 |  | 0.0280 |
| VASP | r2scan+rvv10 (spin) | 500 | Li8Mn4Si4S16 | 19.840 | 5 | −295.18900 |  | 0.0274 |
| VASP | r2scan+rvv10 (spin) | 500 | Li8Mn4Si4S16 | 19.840 | 5 | −295.20729 |  | 0.0283 |
| VASP | r2scan+rvv10 (spin) | 600 | Li8Mn4Si4S16 | 19.840 | 12 | −295.27922 | −0.068 | 0.0238 |
| VASP | r2scan+rvv10 (spin) | 500 | Si8S16 | 26.030 | 5 | −212.55219 |  | 0.1238 |
| VASP | r2scan+rvv10 | 600 | Si8S16 | 23.372 | 5 | −212.81555 | 0.029 | 0.0132 |
| VASP | r2scan+rvv10 | 600 | Si8S16 | 23.372 | 20 | −212.81941 | 0.081 | 0.0136 |
